# A search under pressure: Y3Ga5B8O24

DFT here is VASP in r²SCAN+rVV10.

S1 at 5 GPa, as DFT relaxed it:
P-1; a 4.669, b 8.116, c 10.342, α 74.5, β 89.8, γ 89.8
Y 1d 0.500 0.000 0.000
Y 1h 0.500 0.500 0.500
Y 1b 0.000 0.000 0.500
Ga 2i 0.499 0.257 0.241
Ga 2i 0.997 0.251 0.756
Ga 1c 0.000 0.500 0.000
B 2i 0.996 0.382 0.353
B 2i 0.994 0.870 0.867
B 2i 0.504 0.882 0.356
B 2i 0.504 0.383 0.875
O 2i 0.119 0.530 0.362
O 2i 0.118 0.024 0.866
O 2i 0.702 0.371 0.354
O 2i 0.704 0.865 0.864
O 2i 0.162 0.242 0.358
O 2i 0.655 0.243 0.863
O 2i 0.843 0.276 0.118
O 2i 0.324 0.257 0.639
O 2i 0.624 0.035 0.359
O 2i 0.651 0.527 0.881
O 2i 0.215 0.859 0.366
O 2i 0.208 0.372 0.883
Y has 6 O at 2.21–2.26 Å; Ga has 6 O at 1.91–2.09 Å; B has 3 O at 1.36–1.39 Å.

VASP's OSZICAR for S1 at 5 GPa, and the stress from its OUTCAR, to which the script adds a correction for the finite basis (the Pulay stress):
       N       E                     dE             d eps       ncg     rms          rms(c)
DAV:   1    -0.421988890547E+03   -0.42199E+03   -0.76985E+00 10400   0.175E+01    0.342E+00
DAV:   2    -0.421902782788E+03    0.86108E-01   -0.83735E-01 13456   0.582E+00    0.331E+00
DAV:   3    -0.421906578066E+03   -0.37953E-02   -0.11558E-01 14208   0.146E+00    0.298E+00
DAV:   4    -0.421911148639E+03   -0.45706E-02   -0.35222E-02 15144   0.127E+00    0.158E+00
DAV:   5    -0.421900925029E+03    0.10224E-01   -0.24174E-02 12792   0.773E-01    0.449E-01
DAV:   6    -0.421902461652E+03   -0.15366E-02   -0.61970E-03 14120   0.436E-01    0.478E-01
DAV:   7    -0.421902411195E+03    0.50458E-04   -0.73535E-04 14432   0.114E-01    0.473E-01
DAV:   8    -0.421901718350E+03    0.69284E-03   -0.23981E-04 13680   0.739E-02    0.262E-01
DAV:   9    -0.421901098559E+03    0.61979E-03   -0.90563E-05 11792   0.532E-02    0.627E-02
DAV:  10    -0.421901069903E+03    0.28656E-04   -0.16981E-05  8040   0.351E-02    0.408E-02
DAV:  11    -0.421900945290E+03    0.12461E-03   -0.12839E-05  7544   0.283E-02    0.454E-02
DAV:  12    -0.421900986953E+03   -0.41662E-04   -0.80971E-06  7504   0.174E-02    0.258E-02
DAV:  13    -0.421900987222E+03   -0.26946E-06   -0.44152E-06  7544   0.121E-02
   1 F= -.42190099E+03 E0= -.42190099E+03  d E =-.106666E-29
  in kB      46.15390    46.08685    45.62987    -0.06523     0.00232    -0.07223
  external pressure =       45.96 kB  Pullay stress =        0.00 kB

S2 at 5 GPa, as DFT relaxed it:
R-3; a 9.359, b 9.359, c 14.960, α 90.0, β 90.0, γ 120.0
Y 9e 0.000 0.500 0.000
Ga 9d 0.833 0.167 0.167
Ga 3a 0.000 0.000 0.000
Ga 3b 0.333 0.667 0.167
B 18f 0.167 0.325 0.089
B 6c 0.333 0.667 0.430
O 18f 0.814 0.830 0.079
O 18f 0.472 0.654 0.426
O 18f 0.484 0.854 0.244
O 18f 0.987 0.343 0.239
Y has 6 O at 2.23–2.25 Å; Ga has 6 O at 1.90–2.09 Å; B has 3 O at 1.36–1.38 Å.

VASP's OSZICAR for S2 at 5 GPa, and the stress from its OUTCAR, to which the script adds a correction for the finite basis (the Pulay stress):
       N       E                     dE             d eps       ncg     rms          rms(c)
DAV:   1    -0.421864150302E+03   -0.42186E+03   -0.76308E+00  2740   0.174E+01    0.354E+00
DAV:   2    -0.421778077835E+03    0.86072E-01   -0.82514E-01  3496   0.589E+00    0.313E+00
DAV:   3    -0.421781160331E+03   -0.30825E-02   -0.14242E-01  3752   0.163E+00    0.261E+00
DAV:   4    -0.421786553847E+03   -0.53935E-02   -0.39468E-02  3936   0.973E-01    0.168E+00
DAV:   5    -0.421778687642E+03    0.78662E-02   -0.20514E-02  3536   0.544E-01    0.368E-01
DAV:   6    -0.421779832328E+03   -0.11447E-02   -0.56906E-03  3592   0.377E-01    0.528E-01
DAV:   7    -0.421779381840E+03    0.45049E-03   -0.66068E-04  3976   0.946E-02    0.378E-01
DAV:   8    -0.421778859186E+03    0.52265E-03   -0.16261E-04  3384   0.695E-02    0.208E-01
DAV:   9    -0.421778540334E+03    0.31885E-03   -0.37497E-05  2616   0.264E-02    0.858E-02
DAV:  10    -0.421778483601E+03    0.56733E-04   -0.10824E-05  2096   0.288E-02    0.525E-02
DAV:  11    -0.421778349275E+03    0.13433E-03   -0.99362E-06  2016   0.168E-02    0.632E-03
DAV:  12    -0.421778397120E+03   -0.47845E-04   -0.52227E-06  1976   0.175E-02    0.178E-02
DAV:  13    -0.421778366280E+03    0.30840E-04   -0.31639E-06  1992   0.103E-02    0.757E-03
DAV:  14    -0.421778327751E+03    0.38529E-04   -0.30356E-06  1952   0.103E-02    0.738E-03
DAV:  15    -0.421778347031E+03   -0.19280E-04   -0.21939E-06  1872   0.854E-03    0.447E-03
DAV:  16    -0.421778343818E+03    0.32136E-05   -0.18860E-06  1872   0.761E-03
   1 F= -.42177834E+03 E0= -.42177834E+03  d E =-.366220E-15
  in kB      45.96802    45.96802    45.66208    -0.00064     0.00000    -0.00000
  external pressure =       45.87 kB  Pullay stress =        0.00 kB

S3 at 5 GPa, as DFT relaxed it:
P-1; a 7.342, b 7.346, c 8.110, α 68.5, β 68.5, γ 79.1
Y 1e 0.500 0.500 0.000
Y 2i 0.255 0.743 0.507
Ga 1d 0.500 0.000 0.000
Ga 2i 0.243 0.243 0.497
Ga 1c 0.000 0.500 0.000
Ga 1a 0.000 0.000 0.000
B 2i 0.131 0.135 0.234
B 2i 0.889 0.373 0.746
B 2i 0.617 0.110 0.250
B 2i 0.643 0.648 0.240
O 2i 0.545 0.175 0.104
O 2i 0.281 0.450 0.888
O 2i 0.254 0.477 0.268
O 2i 0.304 0.415 0.603
O 2i 0.032 0.703 0.398
O 2i 0.006 0.710 0.775
O 2i 0.473 0.811 0.607
O 2i 0.492 0.786 0.227
O 2i 0.196 0.067 0.386
O 2i 0.057 0.704 0.094
O 2i 0.803 0.955 0.901
O 2i 0.780 0.984 0.253
Y has 6 O at 2.23–2.26 Å; Ga has 6 O at 1.90–2.08 Å; B has 3 O at 1.36–1.38 Å.

VASP's OSZICAR for S3 at 5 GPa, and the stress from its OUTCAR, to which the script adds a correction for the finite basis (the Pulay stress):
       N       E                     dE             d eps       ncg     rms          rms(c)
DAV:   1    -0.421844276284E+03   -0.42184E+03   -0.77141E+00 11680   0.175E+01    0.344E+00
DAV:   2    -0.421758249070E+03    0.86027E-01   -0.82668E-01 15144   0.584E+00    0.324E+00
DAV:   3    -0.421761275434E+03   -0.30264E-02   -0.12664E-01 16040   0.152E+00    0.277E+00
DAV:   4    -0.421765756263E+03   -0.44808E-02   -0.33728E-02 16928   0.100E+00    0.164E+00
DAV:   5    -0.421757904950E+03    0.78513E-02   -0.19885E-02 14816   0.563E-01    0.334E-01
DAV:   6    -0.421759011090E+03   -0.11061E-02   -0.51033E-03 15688   0.359E-01    0.511E-01
DAV:   7    -0.421758611698E+03    0.39939E-03   -0.65119E-04 17624   0.963E-02    0.384E-01
DAV:   8    -0.421758112453E+03    0.49924E-03   -0.16554E-04 14632   0.752E-02    0.230E-01
DAV:   9    -0.421757776081E+03    0.33637E-03   -0.36755E-05 10760   0.358E-02    0.943E-02
DAV:  10    -0.421757671805E+03    0.10428E-03   -0.11470E-05  8440   0.274E-02    0.434E-02
DAV:  11    -0.421757586076E+03    0.85729E-04   -0.83420E-06  8528   0.210E-02    0.784E-03
DAV:  12    -0.421757569098E+03    0.16978E-04   -0.61959E-06  8528   0.152E-02    0.205E-03
DAV:  13    -0.421757558379E+03    0.10719E-04   -0.38934E-06  8528   0.114E-02
   1 F= -.42175756E+03 E0= -.42175756E+03  d E =-.174858E-39
  in kB      45.63269    45.75632    45.69326    -0.11560     0.00446    -0.03846
  external pressure =       45.69 kB  Pullay stress =        0.00 kB

GaBO3 at 5 GPa, as DFT relaxed it:
R-3c; a 4.546, b 4.546, c 13.998, α 90.0, β 90.0, γ 120.0
Ga 6b 0.000 0.000 0.000
B 6a 0.000 0.000 0.250
O 18e 0.000 0.698 0.250
Ga has 6 O at 1.97 Å; B has 3 O at 1.37 Å.

VASP's OSZICAR for GaBO3 at 5 GPa, and the stress from its OUTCAR, to which the script adds a correction for the finite basis (the Pulay stress):
       N       E                     dE             d eps       ncg     rms          rms(c)
DAV:   1    -0.950655600948E+02   -0.95066E+02   -0.23076E+00 15096   0.190E+01    0.224E+00
DAV:   2    -0.950581264989E+02    0.74336E-02   -0.25371E-01 15750   0.779E+00    0.172E+00
DAV:   3    -0.950624186084E+02   -0.42921E-02   -0.42179E-02 19520   0.160E+00    0.151E+00
DAV:   4    -0.950613110726E+02    0.11075E-02   -0.36788E-03 16146   0.518E-01    0.450E-01
DAV:   5    -0.950610056439E+02    0.30543E-03   -0.58136E-04 14928   0.296E-01    0.300E-01
DAV:   6    -0.950600637954E+02    0.94185E-03   -0.89625E-05 16012   0.108E-01    0.138E-01
DAV:   7    -0.950604161355E+02   -0.35234E-03   -0.12808E-05 12480   0.417E-02    0.385E-03
DAV:   8    -0.950604245444E+02   -0.84089E-05   -0.23966E-06 10348   0.159E-02    0.304E-03
DAV:   9    -0.950604369835E+02   -0.12439E-04   -0.49948E-07 10268   0.960E-03    0.240E-03
DAV:  10    -0.950604355991E+02    0.13843E-05   -0.16356E-07 10434   0.562E-03
   1 F= -.95060436E+02 E0= -.95060436E+02  d E =-.269645E-19
  in kB      44.84772    44.84772    44.22111     0.00000     0.00000    -0.00000
  external pressure =       44.64 kB  Pullay stress =        0.00 kB

YBO3 at 5 GPa, as DFT relaxed it:
C2/c; a 11.178, b 6.465, c 9.492, α 90.0, β 112.7, γ 90.0
Y 4c 0.250 0.750 0.500
Y 8f 0.415 0.755 0.001
B 8f 0.880 0.038 0.253
B 4e 0.500 0.175 0.250
O 8f 0.874 0.092 0.398
O 8f 0.777 0.094 0.112
O 8f 0.452 0.065 0.108
O 8f 0.609 0.308 0.248
O 4e 0.500 0.636 0.250
Y has 8 O at 2.21–2.43 Å; B has 4 O at 1.43–1.50 Å.

VASP's OSZICAR for YBO3 at 5 GPa, and the stress from its OUTCAR, to which the script adds a correction for the finite basis (the Pulay stress):
       N       E                     dE             d eps       ncg     rms          rms(c)
DAV:   1    -0.370567990123E+03   -0.37057E+03   -0.61730E+00  5600   0.161E+01    0.244E+00
DAV:   2    -0.370526182118E+03    0.41808E-01   -0.33998E-01  6784   0.307E+00    0.118E+00
DAV:   3    -0.370521789380E+03    0.43927E-02   -0.99270E-02  7016   0.145E+00    0.870E-01
DAV:   4    -0.370521368275E+03    0.42110E-03   -0.15704E-02  6664   0.688E-01    0.427E-01
DAV:   5    -0.370521538635E+03   -0.17036E-03   -0.29286E-03  6032   0.254E-01    0.719E-02
DAV:   6    -0.370521601600E+03   -0.62965E-04   -0.39707E-04  7584   0.108E-01    0.521E-02
DAV:   7    -0.370521596085E+03    0.55157E-05   -0.60644E-05  6312   0.420E-02
   1 F= -.37052160E+03 E0= -.37052160E+03  d E =-.263661E-35
  in kB      48.28313    48.28975    48.10834     0.00000    -0.00000     0.03044
  external pressure =       48.23 kB  Pullay stress =        0.00 kB
